# The removal of an element for S98: K2NaCa6Ta6Tl2CuO24

Its self-consistent runs, the preliminary ones and those for corrections included. Energies and band edges depend on the cutoff and k-points, and different programs and functionals share no zero
| Program | Functional | Cutoff (eV) | Cell | Å³/atom | k-points | Energy (eV) | Pressure (GPa) | Largest force (eV/Å) |
| --- | --- | --- | --- | --- | --- | --- | --- | --- |
| VASP | r2scan+rvv10 (spin) | 500 | K2Tl2Ca6Cu1Ta6O24 | 13.868 | 7 | −762.69942 |  | 1.6351 |
| VASP | r2scan+rvv10 (spin) | 600 | K2Tl2Ca6Cu1Ta6O24 | 13.739 | 13 | −763.19656 | −0.032 | 0.0133 |
| VASP | r2scan+rvv10 (spin) | 500 | K2Tl2Ca6Cu1Ta6O24 | 13.758 | 7 | −762.12085 |  | 1.9892 |
| VASP | r2scan+rvv10 (spin) | 600 | K2Tl2Ca6Cu1Ta6O24 | 13.734 | 14 | −763.19596 | −0.015 | 0.0169 |
| VASP | r2scan+rvv10 | 500 | K2Tl2Ca6Cu1Ta6O24 | 13.739 | 7 | −762.75136 |  | 0.1924 |
| VASP | r2scan+rvv10 (spin) | 500 | K2Tl2Ca6Cu1Ta6O24 | 13.739 | 7 | −763.14561 |  | 0.0250 |
| VASP | r2scan+rvv10 (spin) | 600 | K2Tl2Ca6Cu1Ta6O24 | 13.739 | 23 | −763.19637 | −0.026 | 0.0128 |
| VASP | r2scan+rvv10 | 600 | K2Tl2Ca6Cu1Ta6O24 | 13.748 | 7 | −762.80516 | −0.032 | 0.0087 |
| VASP | r2scan+rvv10 | 600 | K2Tl2Ca6Cu1Ta6O24 | 13.735 | 23 | −762.80623 | 0.014 | 0.0042 |
| VASP | r2scan+rvv10 | 600 | K2Tl2Ca6Cu1Ta6O24 | 13.735 | 42 | −762.80631 | 0.078 | 0.0047 |
| VASP | r2scan+rvv10 (spin) | 500 | Cu2O2 | 10.677 | 42 | −35.73753 |  | 0.0055 |
| VASP | r2scan+rvv10 (spin) | 600 | Cu2O2 | 10.638 | 57 | −35.72753 | −0.049 | 0.0028 |
| VASP | r2scan+rvv10 | 500 | Cu2O2 | 10.638 | 86 | −35.61277 |  | 0.0047 |
| VASP | r2scan+rvv10 (spin) | 500 | Cu2O2 | 10.638 | 86 | −35.73979 |  | 0.0046 |
| VASP | r2scan+rvv10 (spin) | 500 | Cu2O2 | 10.638 | 86 | −35.78829 |  | 0.0045 |
| VASP | r2scan+rvv10 (spin) | 500 | Cu4O4 | 10.638 | 48 | −71.57899 |  | 0.0021 |
| VASP | r2scan+rvv10 (spin) | 500 | Cu4O4 | 10.638 | 48 | −71.57279 |  | 0.0023 |
| VASP | r2scan+rvv10 (spin) | 500 | Cu4O4 | 10.638 | 50 | −71.60525 |  | 0.1669 |
| VASP | r2scan+rvv10 (spin) | 500 | Cu2O2 | 10.638 | 95 | −35.73916 |  | 0.0037 |
| VASP | r2scan+rvv10 (spin) | 500 | Cu8O8 | 10.638 | 24 | −143.19532 |  | 0.0030 |
| VASP | r2scan+rvv10 (spin) | 500 | Cu4O4 | 10.638 | 44 | −71.63943 |  | 0.0031 |
| VASP | r2scan+rvv10 (spin) | 500 | Cu2O2 | 10.638 | 88 | −35.73871 |  | 0.0046 |
| VASP | r2scan+rvv10 (spin) | 600 | Cu4O4 | 10.656 | 21 | −71.61366 | 0.122 | 0.0061 |
| VASP | r2scan+rvv10 | 600 | Cu2O2 | 10.624 | 57 | −35.60777 | −0.077 | 0.0116 |
| VASP | r2scan+rvv10 (spin) | 600 | Cu4O4 | 10.656 | 58 | −71.61335 | −0.025 | 0.0073 |
| VASP | r2scan+rvv10 | 600 | Cu2O2 | 10.624 | 728 | −35.60752 | −0.065 | 0.0120 |
| VASP | r2scan+rvv10 (spin) | 500 | Ca10Ta8O30 | 12.393 | 4 | −858.03264 |  | 0.1322 |
| VASP | r2scan+rvv10 | 600 | Ca10Ta8O30 | 12.301 | 3 | −858.10806 | 0.037 | 0.0063 |
| VASP | r2scan+rvv10 | 600 | Ca10Ta8O30 | 12.301 | 7 | −858.11537 | 0.011 | 0.0047 |
| VASP | r2scan+rvv10 (spin) | 500 | Ca16Ta8O36 | 12.750 | 5 | −1004.24759 |  | 0.1351 |
| VASP | r2scan+rvv10 | 600 | Ca16Ta8O36 | 12.610 | 4 | −1004.37283 | 0.014 | 0.0121 |
| VASP | r2scan+rvv10 | 600 | Ca16Ta8O36 | 12.610 | 12 | −1004.37769 | 0.016 | 0.0121 |
| VASP | r2scan+rvv10 (spin) | 500 | K1Ta1O3 | 12.738 | 10 | −91.10489 |  | 0.0000 |
| VASP | r2scan+rvv10 | 600 | K1Ta1O3 | 12.627 | 8 | −91.10720 | 0.061 | 0.0000 |
| VASP | r2scan+rvv10 | 600 | K1Ta1O3 | 12.627 | 28 | −91.11709 | 0.030 | 0.0000 |
| VASP | r2scan+rvv10 (spin) | 500 | Tl20Ta4O20 | 20.645 | 4 | −1437.42904 |  | 0.1958 |
| VASP | r2scan+rvv10 | 600 | Tl20Ta4O20 | 19.416 | 3 | −1437.75096 | 0.045 | 0.0061 |
| VASP | r2scan+rvv10 | 600 | Tl20Ta4O20 | 19.416 | 12 | −1437.76433 | −0.006 | 0.0383 |
| VASP | r2scan+rvv10 (spin) | 600 | K2Tl2Ca6Cu1Ta6O24 | 13.739 | 23 | −763.19637 | −0.074 | 0.0157 |
